# A shear to the peak of the stress for F1-1: Ta5Sb4As5Se8N18

Its self-consistent runs, the preliminary ones and those for corrections included. Energies and band edges depend on the cutoff and k-points, and different programs and functionals share no zero
| Program | Functional | Cutoff (eV) | Cell | Å³/atom | k-points | Energy (eV) | Pressure (GPa) | Largest force (eV/Å) |
| --- | --- | --- | --- | --- | --- | --- | --- | --- |
| Our DFT code | r2scan+rvv10 | 500 | Ta5Sb4As5N18Se8 | 21.792 | 28 | −150763.21437 | 0.000 | 0.0010 |
| Our DFT code | r2scan+rvv10 | 500 | Ta5Sb4As5N18Se8 | 21.786 | 58 | −150763.19142 | 0.003 | 0.0045 |
| Our DFT code | r2scan+rvv10 | 500 | Ta5Sb4As5N18Se8 | 21.786 | 46 | −150763.21410 | 0.003 | 0.0011 |
| Our DFT code | r2scan+rvv10 | 500 | Ta5Sb4As5N18Se8 | 22.004 | 46 | −150763.18593 | −0.415 | 0.0015 |
| Our DFT code | r2scan+rvv10 | 500 | Ta5Sb4As5N18Se8 | 22.004 | 46 | −150763.19789 | −0.325 | 0.0017 |
| Our DFT code | r2scan+rvv10 | 500 | Ta5Sb4As5N18Se8 | 22.004 | 46 | −150763.21133 | −0.066 | 0.0011 |
| Our DFT code | r2scan+rvv10 | 500 | Ta5Sb4As5N18Se8 | 21.786 | 46 | −150763.20755 | 0.006 | 0.0007 |
| Our DFT code | r2scan+rvv10 | 500 | Ta5Sb4As5N18Se8 | 21.786 | 46 | −150763.21337 | 0.005 | 0.0013 |
| Our DFT code | r2scan+rvv10 | 500 | Ta5Sb4As5N18Se8 | 21.807 | 46 | −150763.21430 | −0.001 | 0.0009 |
| Our DFT code | r2scan+rvv10 | 500 | Ta5Sb4As5N18Se8 | 21.870 | 46 | −150763.20323 | 0.007 | 0.0005 |
| Our DFT code | r2scan+rvv10 | 500 | Ta5Sb4As5N18Se8 | 21.833 | 46 | −150763.20457 | −0.004 | 0.0005 |
| Our DFT code | r2scan+rvv10 | 500 | Ta5Sb4As5N18Se8 | 21.824 | 46 | −150763.20459 | 0.001 | 0.0006 |
| Our DFT code | r2scan+rvv10 | 500 | Ta5Sb4As5N18Se8 | 21.828 | 46 | −150763.21045 | 0.002 | 0.0015 |
| Our DFT code | r2scan+rvv10 | 500 | Ta5Sb4As5N18Se8 | 21.826 | 46 | −150763.21059 | −0.001 | 0.0006 |
| Our DFT code | r2scan+rvv10 | 500 | Ta5Sb4As5N18Se8 | 21.845 | 46 | −150763.20588 | 0.002 | 0.0004 |
| Our DFT code | r2scan+rvv10 | 500 | Ta5Sb4As5N18Se8 | 21.839 | 46 | −150763.20610 | 0.001 | 0.0021 |
